# Phonons of Sc3AlO6 in DFT: Ce3Sc5Al8O24

Calculated with VASP (r²SCAN+rVV10) and phonopy.

## The displacements

| Run | Atom | Displacement (Å) | Energy above the undisplaced cell (meV) | Restoring force over displacement (eV/Å²) | Electronic steps |
| --- | --- | --- | --- | --- | --- |
| 1 | O 1 | 0.0000 −0.0000 −0.0200 | 3.26 | 17.155 | 14 |
| 2 | O 1 | 0.0000 −0.0190 −0.0064 | 2.48 | 12.129 | 14 |
| 3 | O 1 | −0.0164 −0.0095 0.0064 | 1.99 | 10.809 | 14 |
| 4 | O 9 | 0.0000 −0.0000 −0.0200 | 2.08 | 10.165 | 14 |
| 5 | O 9 | 0.0000 −0.0190 −0.0064 | 3.47 | 18.306 | 14 |
| 6 | O 9 | −0.0164 −0.0095 0.0064 | 2.50 | 14.126 | 14 |
| 7 | Al 49 | 0.0000 −0.0190 −0.0064 | 3.48 | 18.369 | 14 |
| 8 | Al 53 | 0.0000 −0.0190 −0.0064 | 3.77 | 19.772 | 14 |
| 9 | Sc 57 | 0.0000 −0.0000 −0.0200 | 3.04 | 16.904 | 14 |
| 10 | Sc 57 | 0.0000 −0.0190 −0.0064 | 3.45 | 18.301 | 14 |
| 11 | Sc 57 | −0.0164 −0.0095 0.0064 | 3.41 | 16.958 | 14 |
| 12 | O 1 | −0.0000 0.0000 0.0200 | 3.33 | 17.684 | 14 |
| 13 | O 1 | −0.0000 0.0190 0.0064 | 2.02 | 12.240 | 14 |
| 14 | O 1 | 0.0164 0.0095 −0.0064 | 1.98 | 10.907 | 14 |
| 15 | O 9 | −0.0000 0.0000 0.0200 | 1.56 | 9.888 | 14 |
| 16 | O 9 | −0.0000 0.0190 0.0064 | 3.43 | 18.091 | 14 |
| 17 | O 9 | 0.0164 0.0095 −0.0064 | 2.71 | 13.851 | 14 |
| 18 | Sc 57 | −0.0000 0.0000 0.0200 | 3.50 | 17.718 | 14 |
| 19 | Sc 57 | −0.0000 0.0190 0.0064 | 3.49 | 18.251 | 14 |
| 20 | Sc 57 | 0.0164 0.0095 −0.0064 | 3.06 | 17.280 | 14 |
| 21 | Al 49 | −0.0000 0.0190 0.0064 | 3.48 | 18.369 | 14 |
| 22 | Al 53 | −0.0000 0.0190 0.0064 | 3.77 | 19.772 | 14 |

## The run that the report quotes

```
DAV:   8    -0.958939805502E+03    0.88888E-04   -0.87696E-04  1368   0.126E-01    0.147E-01
DAV:   9    -0.958939462892E+03    0.34261E-03   -0.13677E-03  1288   0.160E-01    0.379E-02
DAV:  10    -0.958939473638E+03   -0.10746E-04   -0.24954E-04  1296   0.720E-02    0.249E-02
DAV:  11    -0.958939483401E+03   -0.97633E-05   -0.16765E-04  1088   0.456E-02    0.157E-02
DAV:  12    -0.958939478965E+03    0.44358E-05   -0.11761E-05   736   0.206E-02    0.125E-02
DAV:  13    -0.958939473828E+03    0.51374E-05   -0.28919E-05  1064   0.253E-02    0.267E-03
DAV:  14    -0.958939473220E+03    0.60812E-06   -0.24362E-06   576   0.124E-02
   1 F= -.95893947E+03 E0= -.95893947E+03  d E =-.697413E-16
```

```
  FREE ENERGIE OF THE ION-ELECTRON SYSTEM (eV)
  ---------------------------------------------------
  free  energy   TOTEN  =      -958.93947322 eV

  energy  without entropy=     -958.93947322  energy(sigma->0) =     -958.93947322
 POSITION                                       TOTAL-FORCE (eV/Angst)
 -----------------------------------------------------------------------------------
     -2.69584     -7.30694     -9.07059         0.002268      0.010141      0.009230
     -7.02655     -9.80727     -2.35849        -0.005355      0.004011      0.000116
     -7.02655     -4.80660     -5.71454        -0.004347      0.017388     -0.002150
     -2.69584     -2.30626     -2.35849        -0.010887      0.015858      0.004571
     -3.68135    -10.98881     -7.70967        -0.016956      0.004217      0.003962
     -8.01206    -13.48914     -0.99756        -0.014519      0.003696     -0.011953
     -8.01206     -8.48847     -4.35361        -0.013634     -0.009015     -0.008618
     -3.68135     -5.98813     -0.99756        -0.012491      0.003445      0.002170
     -0.91647     -8.81834     -7.22655        -0.015774      0.062481      0.044147
     -5.24718    -11.31868    -10.58261        -0.005078     -0.004943      0.011679
     -5.24718     -6.31800     -3.87050         0.009380      0.002152      0.008668
     -0.91647     -3.81767    -10.58261        -0.003015     -0.005797      0.014000
     -7.67591    -11.32015     -4.35361         0.003671     -0.002437     -0.003006
     -3.34520     -8.81982    -11.06572         0.009837      0.015781     -0.002626
     -3.34520     -3.81914     -4.35361         0.004373      0.009276     -0.000593
     -7.67591     -6.31948     -7.70967         0.010959      0.013881     -0.000228
     -0.56628     -1.38519     -3.87050         0.005494      0.055778      0.018865
     -4.89699     -3.88553     -7.22655         0.000259     -0.000885      0.011904
     -4.89699     -8.88620     -3.87050         0.009173     -0.005225      0.009343
     -0.56628     -6.38586    -10.58261         0.006724     -0.004309      0.017212
     -1.48275    -10.20353     -9.55371         0.008030      0.047005      0.005646
     -5.81346    -12.70387     -2.84160        -0.007634     -0.005697     -0.015419
     -5.81346     -7.70319     -6.19765         0.004377     -0.003292     -0.015059
     -1.48275     -5.20286     -2.84160         0.001638     -0.008564     -0.011527
     -7.17867     -4.79849     -0.51445         0.005734      0.052198      0.032574
     -2.84796     -2.29815     -7.22655        -0.010061     -0.000680      0.011252
     -2.84796     -7.29883     -3.87050         0.001879      0.001769      0.011617
     -7.17867     -9.79917     -7.22655        -0.000915     -0.003460      0.015152
     -8.09514    -13.61683     -6.19765         0.001040      0.058895     -0.010403
     -3.76443    -11.11650     -2.84160        -0.005391     -0.000643     -0.014756
     -3.76443     -6.11582     -6.19765         0.003506     -0.004994     -0.017308
     -8.09514     -8.61616      0.51445         0.001090     -0.004108     -0.009469
     -0.98551     -3.68187     -5.71454        -0.013251     -0.023442     -0.000753
     -5.31622     -6.18221      0.99756        -0.007155     -0.005423     -0.000316
     -5.31622    -11.18288     -5.71454        -0.012647     -0.011859      0.001713
     -0.98551     -8.68254     -2.35849        -0.006076     -0.007225      0.002032
     -7.74495     -6.18368     -2.84160        -0.006981      0.059609      0.010069
     -3.41424     -3.68334      0.51445        -0.001985     -0.000353     -0.014974
     -3.41424     -8.68402     -6.19765         0.012439      0.006682     -0.018012
     -7.74495    -11.18435      0.51445         0.000017     -0.001270     -0.012703
     -4.98008     -4.01322     -2.35849         0.009641     -0.000251      0.006248
     -0.64936     -1.51288     -9.07059         0.012034     -0.000915     -0.009534
     -0.64936     -6.51355     -5.71454         0.012986     -0.013517     -0.006339
     -4.98008     -9.01389     -9.07059         0.014083     -0.001084      0.004454
     -5.96558     -7.69508     -0.99756         0.011040     -0.014812      0.006635
     -1.63487     -5.19475     -7.70967         0.003557     -0.020934     -0.002392
     -1.63487    -10.19542     -4.35361         0.004513     -0.007572     -0.004652
     -5.96558    -12.69576     -7.70967        -0.002004     -0.009125      0.002002
      0.00000     -0.00000      0.00000        -0.000223     -0.008952      0.005152
     -4.33071     -2.50034     -3.35605         0.005486      0.000442     -0.001425
     -4.33071     -7.50101     -0.00000        -0.007076     -0.003710     -0.005623
      0.00000     -5.00067     -6.71210         0.000287      0.016026      0.003358
      0.00000     -9.98239     -8.38377         0.000195     -0.368361     -0.145286
     -4.33071     -2.50034      1.67803         0.005270      0.002375      0.005901
     -4.33071     -7.50101     -5.03408        -0.005469      0.002447      0.005555
      0.00000     -5.00067     -1.67803         0.000176      0.005195     -0.003994
     -2.13836    -10.31882     -6.32800         0.003403     -0.049229     -0.005571
     -6.46907    -12.81916     -9.68405         0.011299      0.002259     -0.007948
     -6.46907     -7.81848     -2.97195        -0.018117      0.033346     -0.003860
     -2.13836     -5.31815     -9.68405         0.006947      0.007806     -0.010788
     -7.86718    -12.99141     -2.97195         0.033512      0.031076      0.044587
     -3.53647    -10.49108     -9.68405         0.012321     -0.008685     -0.008684
     -3.53647     -5.49040     -2.97195        -0.004585     -0.007903     -0.011793
     -7.86718     -7.99074     -6.32800        -0.005135     -0.003569     -0.001919
     -1.34412     -8.30821    -10.45226        -0.023316     -0.019958     -0.018274
     -5.67483    -10.80855     -3.74016         0.010431      0.002749      0.011756
     -5.67483     -5.80788     -7.09621         0.001939     -0.006453      0.010884
     -1.34412     -3.30754     -3.74016         0.017541      0.018712      0.000579
     -7.31730     -6.69381      0.38410        -0.033862     -0.008169     -0.035202
     -2.98659     -4.19347     -6.32800        -0.000196      0.014298     -0.005476
     -2.98659     -9.19415     -2.97195        -0.008446      0.004944     -0.006292
     -7.31730    -11.69448     -6.32800         0.007168      0.030275     -0.016983
     -0.79424     -2.01061     -7.09621         0.037848      0.044989      0.059795
     -5.12495     -4.51095     -0.38410         0.017041      0.005928      0.008479
     -5.12495     -9.51162     -7.09621         0.000146      0.006980      0.005200
     -0.79424     -7.01128     -3.74016        -0.000198      0.011044      0.015203
     -6.52306     -4.68320     -3.74016        -0.012392     -0.052345      0.011712
     -2.19235     -2.18286     -0.38410        -0.003905     -0.000838      0.008933
     -2.19235     -7.18354     -7.09621        -0.033478      0.030283      0.013267
     -6.52306     -9.68388     -0.38410        -0.008198      0.004568      0.006285
 -----------------------------------------------------------------------------------
    total drift:                                0.000271     -0.000015     -0.000304
```

## Frequencies at the wave vectors that the supercell holds, in THz

(0.500, 0.000, 0.500): 4.59 4.79 5.00 5.34 5.40 5.64 5.76 6.20 6.95 7.06 7.85 7.97 8.23 8.62 8.66 8.99 9.03 9.33 9.59 9.68 9.81 10.17 10.34 10.51 10.74 10.81 11.00 11.13 11.54 11.86 12.00 12.39 12.39 12.63 12.86 13.27 13.36 13.76 14.20 14.39 14.45 14.59 15.00 15.08 15.55 15.73 15.74 16.14 17.24 17.57 17.92 18.33 19.03 19.09 19.26 19.87 21.15 21.71 21.82 22.28

Further known sources of error: the phonons' missing dipole–dipole term.
